# Searches of neighbouring compositions: Sr2Eu2MnMo12Pb7O36

DFT here is VASP in r²SCAN+rVV10. “The potential” is a learned interatomic potential.

The lowest states of the two searches for SrEuMnMo6Pb4O19, in the potential:
group  atoms  Å³/atom  meV/atom
P1        64    15.05       0.0
P1        64    15.02       1.2
P1        64    15.03       2.3
P1        64    14.86       5.1
P1        64    14.97       5.5
P1        64    15.31       6.5
P1        64    13.84      19.6
P1        32    13.82      20.6
P1        32    13.92      22.9
P1        64    13.90      25.9
P1        64    14.08      26.5
P1        32    13.78      30.2

The lowest of them:
P1; a 8.064, b 8.473, c 15.326, α 100.7, β 95.0, γ 108.6
Sr 0.098 0.940 0.605
Sr 0.271 0.745 0.160
Eu 0.766 0.654 0.215
Eu 0.063 0.479 0.772
Mn 0.335 0.381 0.927
Mn 0.978 0.279 0.561
Mo 0.356 0.289 0.549
Mo 0.626 0.507 0.493
Mo 0.367 0.608 0.567
Mo 0.438 0.492 0.714
Mo 0.678 0.385 0.638
Mo 0.705 0.708 0.657
Mo 0.199 0.163 0.360
Mo 0.922 0.969 0.383
Mo 0.429 0.560 0.309
Mo 0.690 0.395 0.026
Mo 0.993 0.432 0.976
Mo 0.898 0.696 0.010
Pb 0.351 0.158 0.107
Pb 0.046 0.990 0.862
Pb 0.691 0.079 0.751
Pb 0.552 0.786 0.919
Pb 0.601 0.107 0.301
Pb 0.830 0.072 0.126
Pb 0.052 0.570 0.397
Pb 0.514 0.936 0.481
O 0.846 0.874 0.941
O 0.541 0.011 0.152
O 0.043 0.276 0.867
O 0.439 0.224 0.979
O 0.791 0.805 0.110
O 0.221 0.487 0.032
O 0.452 0.276 0.432
O 0.470 0.625 0.450
O 0.966 0.766 0.340
O 0.246 0.592 0.673
O 0.813 0.719 0.545
O 0.492 0.155 0.593
O 0.179 0.377 0.487
O 0.176 0.050 0.464
O 0.636 0.516 0.342
O 0.218 0.739 0.520
O 0.220 0.270 0.652
O 0.558 0.843 0.617
O 0.784 0.379 0.525
O 0.294 0.697 0.325
O 0.948 0.096 0.291
O 0.254 0.361 0.296
O 0.870 0.601 0.701
O 0.578 0.369 0.753
O 0.600 0.723 0.770
O 0.893 0.944 0.724
O 0.342 0.524 0.834
O 0.850 0.261 0.677
O 0.457 0.570 0.196
O 0.276 0.022 0.281
O 0.664 0.852 0.316
O 0.948 0.557 0.101
O 0.624 0.549 0.962
O 0.649 0.371 0.141
O 0.964 0.579 0.897
O 0.127 0.854 0.049
O 0.780 0.233 0.962
O 0.850 0.035 0.493
Sr has 5 or 7 O at 2.43–2.69 Å; Eu has 6 or 7 O at 2.22–2.58 Å; Mn has 5 O at 2.02–2.33 Å; Mo has 4 to 6 O at 1.78–2.17 Å, not counting any longer bonds; Pb has 3 to 5 O at 2.15–2.63 Å; Mo–Mo contacts of 2.41–2.91 Å.

The lowest states of the two searches for SrEuMnMo6Pb3O18, in the potential:
group  atoms  Å³/atom  meV/atom
P1        60    12.88       0.0
P1        60    12.93       0.3
P1        60    13.02       2.7
P1        60    12.75       4.0
P1        60    13.00       5.2
P1        60    12.97       6.6
P1        60    12.65       9.4
P1        60    12.79      11.3
P1        60    12.73      11.4
P1        60    12.83      11.4
P1        60    12.81      11.9
P1        60    12.65      12.1

The lowest of them:
P1; a 7.726, b 9.019, c 12.389, α 76.2, β 86.4, γ 67.3
Sr 0.572 0.161 0.180
Sr 0.562 0.517 0.185
Eu 0.410 0.841 0.847
Eu 0.449 0.475 0.844
Mn 0.502 0.152 0.766
Mn 0.488 0.889 0.097
Mo 0.650 0.186 0.446
Mo 0.379 0.106 0.543
Mo 0.152 0.491 0.053
Mo 0.837 0.840 0.960
Mo 0.649 0.905 0.446
Mo 0.377 0.734 0.570
Mo 0.135 0.220 0.039
Mo 0.838 0.476 0.973
Mo 0.654 0.535 0.474
Mo 0.375 0.462 0.561
Mo 0.125 0.861 0.032
Mo 0.830 0.126 0.954
Pb 0.996 0.011 0.655
Pb 0.010 0.287 0.338
Pb 0.835 0.714 0.715
Pb 0.185 0.925 0.294
Pb 0.039 0.340 0.693
Pb 0.988 0.655 0.319
O 0.553 0.196 0.599
O 0.454 0.133 0.377
O 0.980 0.283 0.897
O 0.983 0.063 0.098
O 0.667 0.344 0.014
O 0.287 0.004 0.970
O 0.208 0.337 0.517
O 0.838 0.965 0.502
O 0.674 0.912 0.818
O 0.295 0.423 0.178
O 0.279 0.088 0.708
O 0.748 0.233 0.304
O 0.552 0.860 0.604
O 0.473 0.783 0.415
O 0.006 0.951 0.874
O 0.985 0.711 0.105
O 0.664 0.014 0.030
O 0.303 0.651 0.976
O 0.209 0.997 0.520
O 0.814 0.644 0.500
O 0.665 0.597 0.830
O 0.308 0.081 0.172
O 0.287 0.747 0.719
O 0.742 0.892 0.303
O 0.570 0.507 0.638
O 0.480 0.450 0.411
O 0.984 0.626 0.907
O 0.973 0.380 0.131
O 0.665 0.701 0.023
O 0.309 0.325 0.971
O 0.185 0.678 0.517
O 0.823 0.296 0.504
O 0.677 0.234 0.823
O 0.306 0.773 0.172
O 0.295 0.398 0.717
O 0.776 0.542 0.320
Sr has 7 O at 2.37–2.82 Å; Eu has 6 or 8 O at 2.27–2.65 Å; Mn has 5 O at 2.00–2.22 Å; Mo has 5 or 6 O at 1.81–2.21 Å, not counting any longer bonds; Pb has 3 to 6 O at 2.20–2.70 Å; Mo–Mo contacts of 2.49–2.73 Å.

The lowest states of the two searches for SrEuMnMo5Pb3O16, in the potential:
group  atoms  Å³/atom  meV/atom
P1        54    12.61       0.0
P1        54    12.61       1.1
P1        54    12.60       1.1
P1        54    12.61       1.1
P1        54    12.61       1.1
P1        54    12.61       1.2
P1        54    12.60       1.6
P1        54    12.60       1.6
P1        54    12.64       3.5
P1        54    12.64       3.5
P1        54    12.65       3.6
P1        54    12.66       3.7

The lowest of them:
P1; a 5.585, b 5.613, c 21.855, α 89.9, β 83.6, γ 89.9
Sr 0.950 0.510 0.090
Sr 0.452 0.010 0.090
Eu 0.533 0.010 0.906
Eu 0.033 0.511 0.906
Mn 0.760 0.974 0.556
Mn 0.255 0.551 0.556
Mo 0.913 0.008 0.180
Mo 0.991 0.010 0.999
Mo 0.835 0.002 0.364
Mo 0.671 0.505 0.634
Mo 0.571 0.509 0.817
Mo 0.410 0.511 0.180
Mo 0.492 0.511 0.999
Mo 0.325 0.515 0.363
Mo 0.172 0.018 0.633
Mo 0.071 0.013 0.817
Pb 0.863 0.503 0.275
Pb 0.607 0.003 0.723
Pb 0.764 0.484 0.454
Pb 0.374 0.016 0.275
Pb 0.107 0.519 0.724
Pb 0.308 0.032 0.452
O 0.747 0.060 0.461
O 0.944 0.038 0.089
O 0.859 0.816 0.648
O 0.664 0.760 0.175
O 0.166 0.759 0.171
O 0.581 0.758 0.365
O 0.358 0.707 0.649
O 0.078 0.759 0.370
O 0.819 0.764 0.814
O 0.629 0.462 0.726
O 0.886 0.978 0.271
O 0.640 0.621 0.549
O 0.319 0.758 0.813
O 0.237 0.759 0.006
O 0.525 0.545 0.908
O 0.738 0.762 0.003
O 0.324 0.459 0.460
O 0.459 0.481 0.089
O 0.500 0.188 0.615
O 0.162 0.259 0.182
O 0.660 0.260 0.185
O 0.084 0.258 0.359
O 0.999 0.336 0.614
O 0.587 0.260 0.352
O 0.319 0.260 0.826
O 0.124 0.061 0.726
O 0.360 0.539 0.271
O 0.144 0.906 0.547
O 0.818 0.262 0.827
O 0.746 0.262 0.992
O 0.035 0.976 0.908
O 0.245 0.259 0.994
Sr has 12 O at 2.65–2.97 Å; Eu has 12 O at 2.61–3.00 Å; Mn has 5 O at 2.10–2.34 Å; Mo has 6 O at 1.93–2.15 Å; Pb has 3 to 12 O at 2.25–3.03 Å.

The lowest states of the two searches for SrEu2MnMo6Pb3O19, in the potential:
group  atoms  Å³/atom  meV/atom
P1        64    13.78       0.0
P1        64    13.84       3.1
P1        64    14.09       4.5
P1        64    13.91       5.1
P1        64    13.78       5.5
P1        64    13.79       6.7
P1        64    13.93      25.3
P1        32    14.10      26.7
P1        64    14.49      32.7
P1        32    14.51      33.1
P1        64    14.46      33.5
P1        32    14.61      33.6

The lowest of them:
P1; a 5.582, b 12.615, c 12.790, α 80.6, β 83.1, γ 89.5
Sr 0.798 0.064 0.950
Sr 0.563 0.917 0.491
Eu 0.517 0.213 0.606
Eu 0.014 0.128 0.439
Eu 0.010 0.746 0.637
Eu 0.535 0.627 0.457
Mn 0.041 0.392 0.484
Mn 0.141 0.276 0.196
Mo 0.538 0.237 0.347
Mo 0.641 0.423 0.300
Mo 0.793 0.032 0.226
Mo 0.944 0.284 0.738
Mo 0.181 0.468 0.712
Mo 0.730 0.469 0.712
Mo 0.114 0.818 0.337
Mo 0.239 0.999 0.224
Mo 0.145 0.551 0.269
Mo 0.487 0.714 0.757
Mo 0.565 0.906 0.769
Mo 0.092 0.009 0.680
Pb 0.860 0.381 0.022
Pb 0.380 0.259 0.928
Pb 0.398 0.519 0.011
Pb 0.251 0.800 0.000
Pb 0.612 0.730 0.169
Pb 0.909 0.635 0.934
O 0.269 0.263 0.448
O 0.760 0.310 0.423
O 0.756 0.356 0.619
O 0.409 0.050 0.705
O 0.646 0.210 0.799
O 0.225 0.347 0.634
O 0.986 0.415 0.236
O 0.989 0.974 0.362
O 0.612 0.116 0.468
O 0.474 0.341 0.216
O 0.030 0.038 0.104
O 0.055 0.631 0.156
O 0.116 0.198 0.839
O 0.474 0.939 0.903
O 0.420 0.411 0.807
O 0.294 0.147 0.282
O 0.967 0.155 0.637
O 0.819 0.175 0.260
O 0.919 0.399 0.835
O 0.809 0.767 0.364
O 0.531 0.944 0.304
O 0.184 0.997 0.540
O 0.988 0.552 0.607
O 0.609 0.734 0.610
O 0.795 0.922 0.640
O 0.548 0.050 0.122
O 0.353 0.475 0.389
O 0.238 0.785 0.472
O 0.258 0.848 0.189
O 0.495 0.547 0.191
O 0.761 0.773 0.806
O 0.690 0.587 0.792
O 0.189 0.624 0.767
O 0.899 0.972 0.804
O 0.850 0.530 0.375
O 0.477 0.531 0.616
O 0.287 0.677 0.320
O 0.279 0.855 0.707
Sr has 6 or 7 O at 2.36–2.76 Å; Eu has 7 or 8 O at 2.18–2.68 Å; Mn has 4 or 6 O at 2.05–2.37 Å; Mo has 5 or 6 O at 1.74–2.24 Å, not counting any longer bonds; Pb has 1 to 4 O at 2.18–2.76 Å; Mo–Mo contacts of 2.38–2.64 Å.

The lowest states of the two searches for Sr2EuMnMo6Pb3O19, in the potential:
group  atoms  Å³/atom  meV/atom
P1        64    14.17       0.0
P1        64    14.13       3.7
P1        64    14.02       4.0
P1        64    14.13       4.7
P1        64    14.07       4.8
P1        64    14.24       4.9
P1        64    14.68      50.3
P1        64    14.71      51.0
P1        64    14.71      51.7
P1        64    14.68      51.9
P1        64    14.67      52.3
P1        64    14.76      52.6

The lowest of them:
P1; a 7.457, b 10.877, c 11.896, α 77.1, β 74.9, γ 89.2
Sr 0.862 0.901 0.215
Sr 0.071 0.451 0.764
Sr 0.349 0.027 0.262
Sr 0.666 0.024 0.723
Eu 0.127 0.091 0.770
Eu 0.652 0.689 0.789
Mn 0.209 0.556 0.020
Mn 0.543 0.984 0.990
Mo 0.595 0.751 0.508
Mo 0.396 0.256 0.507
Mo 0.899 0.746 0.503
Mo 0.096 0.249 0.505
Mo 0.998 0.970 0.501
Mo 0.953 0.464 0.508
Mo 0.442 0.487 0.511
Mo 0.506 0.979 0.504
Mo 0.877 0.777 0.975
Mo 0.138 0.263 0.030
Mo 0.213 0.850 0.963
Mo 0.826 0.171 0.007
Pb 0.822 0.566 0.253
Pb 0.364 0.364 0.227
Pb 0.542 0.385 0.768
Pb 0.364 0.699 0.233
Pb 0.184 0.757 0.697
Pb 0.838 0.231 0.318
O 0.500 0.143 0.385
O 0.493 0.574 0.636
O 0.091 0.398 0.367
O 0.893 0.828 0.645
O 0.501 0.837 0.650
O 0.494 0.410 0.369
O 0.879 0.573 0.631
O 0.095 0.140 0.380
O 0.328 0.725 0.897
O 0.646 0.045 0.112
O 0.699 0.746 0.128
O 0.279 0.422 0.907
O 0.729 0.315 0.006
O 0.354 0.003 0.874
O 0.314 0.163 0.056
O 0.910 0.642 0.909
O 0.363 0.338 0.656
O 0.578 0.896 0.369
O 0.995 0.080 0.620
O 0.971 0.627 0.385
O 0.591 0.631 0.396
O 0.407 0.088 0.624
O 0.035 0.893 0.364
O 0.982 0.327 0.645
O 0.692 0.852 0.900
O 0.069 0.380 0.122
O 0.084 0.877 0.817
O 0.934 0.144 0.154
O 0.218 0.542 0.516
O 0.754 0.037 0.499
O 0.248 0.930 0.516
O 0.725 0.413 0.513
O 0.983 0.946 0.000
O 0.043 0.708 0.089
O 0.074 0.236 0.887
O 0.303 0.872 0.097
O 0.775 0.117 0.874
O 0.380 0.558 0.128
Sr has 6 to 8 O at 2.38–2.87 Å; Eu has 6 O at 2.27–2.71 Å; Mn has 5 O at 2.04–2.23 Å; Mo has 4 to 6 O at 1.71–2.19 Å, not counting any longer bonds; Pb has 3 to 5 O at 2.14–2.70 Å; Mo–Mo contacts of 2.25–2.64 Å.

The lowest states of the two searches for SrEuMnMo4Pb2O13, in the potential:
group  atoms  Å³/atom  meV/atom
P1        44    12.61       0.0
P1        44    12.81       0.1
P1        44    12.61       0.7
P1        44    12.61       0.8
P1        44    12.78       1.0
P1        44    12.61       2.2
P1        44    12.61       2.6
P1        44    12.61       2.6
P1        44    12.61       2.8
P1        44    12.61       2.8
P1        44    12.60       3.0
P1        44    12.59       3.1

The lowest of them:
P1; a 5.575, b 5.603, c 17.982, α 81.1, β 88.9, γ 89.9
Sr 0.993 0.394 0.219
Sr 0.491 0.891 0.219
Eu 0.504 0.004 0.994
Eu 0.004 0.504 0.994
Mn 0.462 0.179 0.564
Mn 0.958 0.755 0.564
Mo 0.488 0.335 0.329
Mo 0.012 0.060 0.885
Mo 0.005 0.176 0.660
Mo 0.498 0.448 0.107
Mo 0.982 0.841 0.329
Mo 0.511 0.557 0.885
Mo 0.505 0.664 0.660
Mo 0.997 0.948 0.107
Pb 0.523 0.107 0.771
Pb 0.005 0.306 0.439
Pb 0.024 0.623 0.770
Pb 0.463 0.761 0.438
O 0.504 0.363 0.217
O 0.734 0.085 0.335
O 0.748 0.202 0.097
O 0.765 0.807 0.881
O 0.001 0.163 0.773
O 0.443 0.329 0.447
O 0.081 0.113 0.556
O 0.734 0.592 0.323
O 0.811 0.857 0.677
O 0.748 0.695 0.112
O 0.687 0.358 0.635
O 0.499 0.537 0.996
O 0.759 0.301 0.897
O 0.979 0.924 0.217
O 0.235 0.594 0.316
O 0.248 0.694 0.116
O 0.259 0.303 0.896
O 0.506 0.564 0.772
O 0.018 0.728 0.448
O 0.577 0.828 0.555
O 0.234 0.089 0.330
O 0.186 0.505 0.637
O 0.248 0.201 0.101
O 0.311 0.965 0.678
O 0.012 0.969 0.996
O 0.266 0.814 0.879
Sr has 12 O at 2.61–2.97 Å; Eu has 12 O at 2.61–2.99 Å; Mn has 5 O at 2.10–2.35 Å; Mo has 6 O at 1.95–2.15 Å; Pb has 3 or 5 O at 2.26–2.76 Å.
